# Powder patterns and thermal motion: RbCu2BO3, polymorph S1

DFT here is VASP in r²SCAN+rVV10.

The nominal charges in RbCu2BO3 are Rb +1, Cu +1, B +3 and O -2.

Conventional cell of polymorph S1 at 300 K, from DFT's static cell and the learned potential's expansion by zero-point and thermal motion together
| Space group | a (Å) | b | c | α (°) | β | γ |
| --- | --- | --- | --- | --- | --- | --- |
| Cmce | 8.587 | 9.974 | 11.414 | 90.0 | 90.0 | 90.0 |

Its highest X-ray peaks from 2θ = 3.1° to 70°, simulated for a wavelength of 1.5406 Å and lines 0.12° wide, each given by the reflection that adds the most at its top, and how far the learned potential's own cell would shift that
| h k l | d (Å) | 2θ (°) | Peak's height (highest = 100) | Shift in 2θ (°) |
| --- | --- | --- | --- | --- |
| 2 0 0 | 4.294 | 20.67 | 61 | −0.12 |
| 2 0 2 | 3.431 | 25.95 | 89 | −0.07 |
| 2 2 0 | 3.254 | 27.39 | 41 | −0.24 |
| 2 2 2 | 2.827 | 31.63 | 100 | −0.18 |
| 0 2 4 | 2.477 | 36.24 | 69 | −0.02 |
| 2 4 2 | 2.017 | 44.90 | 34 | −0.42 |

Mean square displacements in S1 at 300 K, in the learned potential (Å²)
| B | O | Cu | Rb |
| --- | --- | --- | --- |
| 0.0165 | 0.0259 | 0.0216 | 0.0278 |

Limits and warnings
Texture, absorption, anomalous scattering and diffuse scattering are left out.
Neutrons are strongly absorbed by natural B, and that absorption is left out.
In S1 44% of the rms force at 600 K isn't harmonic, so its values at that temperature and above are rough.
No separate long-range electric term is added to the phonons, so the splitting of longitudinal from transverse optical modes is missing at Γ and rough near it.


The expansion behind the warm cell proved to hang on the size of the strains used to find it, so that cell and its lines' angles
  are rough.